# Phonons of Ba2Si in DFT: Ba4Ti3Si3

Calculated with VASP (r²SCAN+rVV10) and phonopy.

## The displacements

| Run | Atom | Displacement (Å) | Energy above the undisplaced cell (meV) | Restoring force over displacement (eV/Å²) | Electronic steps |
| --- | --- | --- | --- | --- | --- |
| 1 | Si 1 | −0.0123 −0.0158 0.0000 | 0.83 | 3.013 | 14 |
| 2 | Si 1 | 0.0128 0.0000 −0.0153 | −0.18 | 3.213 | 16 |
| 3 | Ba 17 | −0.0123 −0.0158 0.0000 | 0.47 | 2.127 | 14 |
| 4 | Ba 17 | 0.0128 0.0000 −0.0153 | 0.31 | 3.108 | 15 |
| 5 | Ba 33 | −0.0123 −0.0158 0.0000 | 0.78 | 3.391 | 14 |
| 6 | Ba 33 | 0.0128 0.0000 −0.0153 | 0.30 | 3.401 | 12 |
| 7 | Si 1 | 0.0123 0.0158 0.0000 | 0.37 | 3.040 | 14 |
| 8 | Si 1 | −0.0128 0.0000 0.0153 | 1.48 | 3.251 | 12 |
| 9 | Ba 17 | 0.0123 0.0158 0.0000 | 0.39 | 2.182 | 12 |
| 10 | Ba 17 | −0.0128 0.0000 0.0153 | 0.93 | 3.121 | 15 |
| 11 | Ba 33 | 0.0123 0.0158 0.0000 | 0.59 | 3.387 | 12 |
| 12 | Ba 33 | −0.0128 0.0000 0.0153 | 1.06 | 3.338 | 12 |

## The run that the report quotes

```
DAV:   6    -0.103689594151E+04    0.85694E-02   -0.32580E-02  4672   0.219E-01    0.177E-01
DAV:   7    -0.103689648934E+04   -0.54783E-03   -0.62923E-03  5984   0.163E-01    0.119E-01
DAV:   8    -0.103689653830E+04   -0.48961E-04   -0.22607E-04  6264   0.382E-02    0.155E-01
DAV:   9    -0.103689651821E+04    0.20093E-04   -0.15087E-04  4520   0.324E-02    0.779E-02
DAV:  10    -0.103689646501E+04    0.53196E-04   -0.30186E-04  5472   0.233E-02    0.546E-02
DAV:  11    -0.103689646863E+04   -0.36205E-05   -0.34355E-05  4200   0.110E-02    0.658E-02
DAV:  12    -0.103689646776E+04    0.86590E-06   -0.81790E-07  2920   0.731E-03
   1 F= -.10368965E+04 E0= -.10368965E+04  d E =-.945601E-05
```

```
  FREE ENERGIE OF THE ION-ELECTRON SYSTEM (eV)
  ---------------------------------------------------
  free  energy   TOTEN  =     -1036.89646776 eV

  energy  without entropy=    -1036.89645831  energy(sigma->0) =    -1036.89646304
 POSITION                                       TOTAL-FORCE (eV/Angst)
 -----------------------------------------------------------------------------------
      6.28587     -1.34817      4.03051         0.015656      0.000816     -0.037136
      6.28587     -6.74087      4.03051         0.019969     -0.000428     -0.037238
      6.28587     -1.34817     -6.00232         0.034314      0.001888     -0.035644
      6.28587     -6.74087     -6.00232         0.017979     -0.002442     -0.037849
      2.11302     -4.04452      6.00232        -0.019051      0.011700      0.031647
      2.11302     -9.43721      6.00232        -0.019915     -0.000138      0.037247
      2.11302     -4.04452     -4.03051        -0.019307     -0.000135      0.037082
      2.11302     -9.43721     -4.03051        -0.013846      0.015874      0.045576
      2.08643     -1.34817      0.98591         0.022944      0.002257      0.031755
      2.08643     -6.74087      0.98591         0.019328     -0.001201      0.036516
     10.48531     -1.34817      0.98591         0.019044      0.000364      0.037921
     10.48531     -6.74087      0.98591         0.018954     -0.001169      0.037980
     -2.08643     -4.04452     -0.98591        -0.019478      0.000144     -0.038428
     -2.08643     -9.43721     -0.98591        -0.018627      0.000121     -0.037619
      6.31246     -4.04452     -0.98591        -0.019499     -0.000173     -0.035679
      6.31246     -9.43721     -0.98591        -0.018780      0.000168     -0.036965
      4.04584     -4.04452      3.28096         0.001745     -0.000716     -0.015715
      4.04584     -9.43721      3.28096         0.004616      0.000603     -0.015500
      4.04584     -4.04452     -6.75186         0.004720      0.000635     -0.016142
     -4.35304     -9.43721      3.28096         0.013972      0.010046     -0.018913
     12.75193     -1.34817     -3.28096        -0.000016     -0.003600      0.021512
      4.35304     -6.74087      6.75186        -0.004385      0.001057      0.015463
      4.35304     -1.34817     -3.28096        -0.003820     -0.000002      0.016184
      4.35304     -6.74087     -3.28096        -0.003193      0.001797      0.016319
      8.24529     -4.04452      1.73545         0.004075      0.000306      0.015482
     -0.15360     -9.43721     -8.29738        -0.000712      0.003088      0.010882
     -0.15360     -4.04452      1.73545         0.008306      0.008508      0.026270
     -0.15360     -9.43721      1.73545         0.004471      0.000705      0.015801
      8.55249     -1.34817     -1.73545        -0.005316     -0.002120     -0.017861
      8.55249     -6.74087     -1.73545        -0.004370      0.000226     -0.015816
      8.55249     -1.34817      8.29738        -0.003794     -0.000587     -0.015570
      0.15360     -6.74087     -1.73545        -0.004124      0.000474     -0.015588
      9.64630     -1.33239     -5.85671        -0.026682     -0.058904     -0.018083
      1.23512     -6.74087      4.17611         0.008141      0.000337     -0.018414
      9.63401     -1.34817      4.17611         0.007318     -0.000118     -0.018046
      1.23512     -6.74087     -5.85671         0.007965      0.000507     -0.017924
      7.16376     -4.04452      5.85671        -0.008551     -0.000200      0.018825
     -1.23512     -9.43721     -4.17611        -0.012341     -0.000283      0.018800
      7.16376     -4.04452     -4.17611        -0.002429      0.007434      0.011846
     -1.23512     -9.43721      5.85671        -0.007299      0.000739      0.017919
      5.43457     -1.34817      0.84030         0.008383     -0.000715      0.016937
      5.43457     -6.74087      0.84030         0.008088      0.000371      0.018191
     13.83345     -1.34817      0.84030         0.008394     -0.000704      0.018260
     -2.96432     -6.74087      0.84030         0.007997      0.000314      0.017860
     11.36321     -4.04452     -0.84030        -0.007228      0.000782     -0.017818
     -5.43457     -9.43721     -0.84030        -0.007726      0.000391     -0.018344
      2.96432     -4.04452     -0.84030        -0.007705      0.001199     -0.018232
      2.96432     -9.43721     -0.84030        -0.008187      0.000781     -0.017751
 -----------------------------------------------------------------------------------
    total drift:                                0.000035     -0.000188     -0.000287
```

## Frequencies at the wave vectors that the supercell holds, in THz

(0.250, 0.500, 0.500): 0.86 0.86 1.21 1.21 1.37 1.37 1.42 1.42 1.64 1.64 1.77 1.77 2.09 2.09 2.24 2.24 2.33 2.33 2.59 2.59 2.69 2.69 2.79 2.79 4.82 4.82 4.86 4.86 5.36 5.36 5.52 5.52 6.24 6.24 6.53 6.53

(0.500, 0.000, 0.000): 1.07 1.07 1.29 1.29 1.39 1.39 1.45 1.45 1.70 1.70 1.77 1.77 2.08 2.08 2.34 2.34 2.58 2.58 2.72 2.72 2.79 2.79 3.06 3.06 5.03 5.03 5.03 5.03 5.15 5.15 5.89 5.89 6.02 6.02 6.06 6.06
